# Charges and bonding: Mg3TeI10, polymorph S5

Calculated with VASP (r²SCAN+rVV10, r²SCAN and HSE06).

The nominal charges in Mg3TeI10 are Mg +2, Te +4 and I -1.

Charges and bonding of Mg3TeI10 in polymorph S5
Structure: S5 (P1), 28 atoms
Method: Bader basins of the density in r²SCAN with rVV10, by critic2

Bader charges (e) and basin volumes (Å³), as each element's mean (± is the change with lighter settings and to HSE06, and at least 0.01)
Mg: +1.63 ± 0.02, nominal charge +2, volume 6.8
Te: +0.88 ± 0.03, nominal charge +4, volume 23.8
I: -0.58 ± 0.01, nominal charge -1, volume 47.5, sites from -0.81 to -0.18
Nominal charges are assumed with the formula, for every polymorph alike, and need not be this structure's oxidation states

Hirshfeld charges (e), as each element's mean
Mg +0.23, Te +0.33, I -0.10

Least density on the line between neighbours (e/Å³), as a mean, with their mean distance and the ELF there
Te–I: 0.34 at 2.99 Å, ELF 0.56
Mg–I: 0.14 at 2.93 Å, ELF 0.67
Only the outer shell of Mg counts in this ELF, which raises it beside that element even where a bond is ionic. A high value there doesn't show covalent bonding.

Range of the smooth density's electrostatic energy at the nuclei, among each element's sites (eV; not core levels: no exchange, correlation or one-centre terms)
Mg 0.23, Te 0.00, I 0.22

Wall time and hardware
Rough PBE steps, only to start the orbitals (for the charges), in VASP at 600 eV, 28 atoms of S5 (P1), 14 k-points, 120 bands: 47 s on 60 CPU cores (AMD EPYC)
r²SCAN+rVV10, self-consistent (for the charges), in VASP at 600 eV, 28 atoms of S5 (P1), 14 k-points, 120 bands: 93 s on 60 CPU cores (AMD EPYC)
r²SCAN+rVV10, ELF of converged orbitals (for the charges), in VASP at 600 eV, 28 atoms of S5 (P1), 14 k-points, 120 bands: 5 s on 60 CPU cores (AMD EPYC)
Rough PBE steps, only to start the orbitals (for the charges' error bars), in VASP at 500 eV, 28 atoms of S5 (P1), 2 k-points, 120 bands: 19 s on 60 CPU cores (AMD EPYC)
r²SCAN, self-consistent (for the charges' error bars), in VASP at 500 eV, 28 atoms of S5 (P1), 2 k-points, 120 bands: 22 s on 60 CPU cores (AMD EPYC)
HSE06, self-consistent from converged r²SCAN orbitals (for the charges' error bars), in VASP at 500 eV, 28 atoms of S5 (P1), 2 k-points, 120 bands: 53 s on 60 CPU cores (AMD EPYC)
Bader basins in critic2, 28 atoms of S5 (P1), grid 128×192×240: 7.8 s with 16 CPU threads (AMD EPYC)
Hirshfeld charges in critic2, 28 atoms of S5 (P1), grid 128×192×240: 11.1 s with 16 CPU threads (AMD EPYC)
